# Optical properties: Os5Pd3, polymorph S7

Os5Pd3 is treated as an alloy, with no charges.

Optical properties of Os5Pd3 in polymorph S7
Structure: S7 (R-3m), 16 atoms
Method: independent electrons in r²SCAN+rVV10, with an assumed damping of 0.1 eV
Left out: excitons, local fields (not in the ±; a field response has them), transitions that need a phonon, spin–orbit coupling in the spectrum, bands over 24 eV up
Not reliable: VASP's plasma energy along an axis with only two k-points, where symmetry can cancel the velocity, and so the anisotropy and the infrared along it
Not in the ±: the smearing and the few k-points, which can lower or raise VASP's plasma energy, in other structures often by over 10%
Not converged with the k-mesh: the plasma energy, and so the infrared


VASP, squared plasma energy along x, y, z (eV²; no gap; filling smeared by 0.2 eV; no spin)
8×8×2: 30.279, 30.279, 11.893
9×9×2: 35.037, 35.037, 9.574
10×10×2: 58.204, 58.204, 9.921
mean: 41.173, 41.173, 10.463
no free electrons' plasma edge (ε₁ is already positive at 0.1 eV) along: z

First and highest prominent peaks of the mean ε₂ between bands from 0.3 to 10 eV
2.90 eV: 30.15
These are local peaks, and ε₂ between bands is larger at lower energies: 54.8 at 1 eV

Highest prominent peak of the loss function below 22 eV
14.4 eV: 0.44

Colour of reflected daylight (CIELAB)
L* 80, a* 3, b* -2

Values (of the mean spectrum of three close k-meshes; ± is their scatter, and at least the last digit; the count along a₃ wasn't varied)
Plasma energy of the free electrons, as a root mean square (eV): 5.56 ± 0.85
Least principal plasma energy (eV): 3.23 ± 0.19
Greatest principal plasma energy (eV): 6.42 ± 1.13
Plasma edge along x, where ε₁ first rises through zero (eV): 1.82 ± 0.21
Plasma edge along y, where ε₁ first rises through zero (eV): 1.82 ± 0.21
Reflectance at 193 nm (%): 62.2 ± 2.3
Reflectance at 450 nm (%): 58.8 ± 1.8
Reflectance at 589 nm (%): 56.3 ± 0.8
Reflectance at 1550 nm (%): 85.6 ± 3.2

Wall time and hardware
Rough PBE steps, only to start the orbitals (for the spectrum), in VASP at 600 eV, 16 atoms of S7 (R-3m), 57 k-points, 149 bands: 311 s on 16 CPU cores (AMD EPYC)
r²SCAN+rVV10, self-consistent (for the spectrum), in VASP at 600 eV, 16 atoms of S7 (R-3m), 57 k-points, 149 bands: 1430 s on 16 CPU cores (AMD EPYC)
r²SCAN+rVV10, dielectric function at the held density (for the spectrum), in VASP at 600 eV, 16 atoms of S7 (R-3m), 37 k-points, 216 bands: 311 s on 16 CPU cores (AMD EPYC)
r²SCAN+rVV10, dielectric function at the held density (for the spectrum), in VASP at 600 eV, 16 atoms of S7 (R-3m), 50 k-points, 216 bands: 412 s on 16 CPU cores (AMD EPYC)
r²SCAN+rVV10, dielectric function at the held density (for the spectrum), in VASP at 600 eV, 16 atoms of S7 (R-3m), 56 k-points, 224 bands: 545 s on 16 CPU cores (AMD EPYC)
